# Charges and bonding: MnSnOF6, polymorph S7

The nominal charges in MnSnOF6 are Mn +4, Sn +4, O -2 and F -1.

Charges and bonding of MnSnOF6 in polymorph S7
Structure: S7 (P42/mcm), 36 atoms
Spins: collinear, with opposed sublattices, the lowest order found in this cell; U − J: Mn 1.7 eV, as calculated in VASP for this composition, chosen within the range tried to match HSE06's moment
Method: Bader basins of the density in r²SCAN+U with rVV10, by critic2

Bader charges (e) and basin volumes (Å³), as each element's mean (± is the change with lighter settings and to HSE06, and at least 0.01)
Mn: +1.72 ± 0.01, nominal charge +4, volume 9.7
Sn: +2.84 ± 0.03, nominal charge +4, volume 9.3
O: -0.01 ± 0.01, nominal charge -2, volume 11.5
F: -0.76 ± 0.01, nominal charge -1, volume 17.4
Nominal charges are assumed with the formula, for every polymorph alike, and need not be this structure's oxidation states

Hirshfeld charges (e), as each element's mean
Mn +0.42, Sn +0.76, O +0.05, F -0.21

Least density on the line between neighbours (e/Å³), as a mean, with their mean distance and the ELF there
O–O: 3.77 at 1.20 Å, ELF 0.82
Sn–F: 0.72 at 1.98 Å, ELF 0.25
Mn–F: 0.38 at 2.10 Å, ELF 0.10

Range of the smooth density's electrostatic energy at the nuclei, among each element's sites (eV; not core levels: no exchange, correlation or one-centre terms)
Mn 0.00, Sn 0.00, O 0.00, F 0.09

Moments of 0.1 μB or more, in spheres (radii O 0.55 Å, Mn 0.94 Å; the spin outside is missed, so projected moments can be larger)
Mn +4.26, +4.26, -4.26, -4.26; O +0.57, -0.57, +0.57, -0.57

Wall time and hardware
r²SCAN+rVV10+U, self-consistent (for the charges), in VASP at 600 eV, 36 atoms of S7 (P42/mcm), 8 k-points, 188 bands: 1451 s on 16 CPU cores (AMD EPYC)
r²SCAN+rVV10+U, ELF of converged orbitals (for the charges), in VASP at 600 eV, 36 atoms of S7 (P42/mcm), 8 k-points, 188 bands: 19 s on 16 CPU cores (AMD EPYC)
r²SCAN+U, self-consistent (for the charges' error bars), in VASP at 500 eV, 36 atoms of S7 (P42/mcm), 1 k-point, 188 bands: 155 s on 16 CPU cores (AMD EPYC)
HSE06, self-consistent from converged r²SCAN+U orbitals (for the charges' error bars), in VASP at 500 eV, 36 atoms of S7 (P42/mcm), 1 k-point, 176 bands: 267 s on 16 CPU cores (AMD EPYC)
Bader basins in critic2, 36 atoms of S7 (P42/mcm), grid 144×144×144: 13.7 s with 16 CPU threads (AMD EPYC)
Hirshfeld charges in critic2, 36 atoms of S7 (P42/mcm), grid 144×144×144: 21.5 s with 16 CPU threads (AMD EPYC)
